# Thermal conductivity of the lattice: Rb3Li2Tl2Ag2Sb9O27, polymorph S10

The nominal charges in Rb3Li2Tl2Ag2Sb9O27 are Rb +1, Li +1, Tl +1, Ag +1, Sb +5 and O -2.

Thermal conductivity of the lattice of polymorph S10, from three-phonon and isotope scattering in the learned potential (phono3py, relaxation times, with the terms between branches)
| T (K) | Mean over directions (W/(m K)) | Share from coherence between branches |
| --- | --- | --- |
| 100 | 3.49 | 6% |
| 200 | 2.68 | 19% |
| 300 | 2.23 | 32% |
| 600 | 1.70 | 54% |
| 900 | 1.47 | 64% |

At 300 K, in W/(m K)
| Mean | Error bar | Along a | Along b | Along c | Mean with 30 nm grains |
| --- | --- | --- | --- | --- | --- |
| 2.23 | ±0.14 | 1.40 | 4.54 | 1.21 | 1.94 |

Sources of the error bar of S10, added in quadrature
| Source | Arithmetic | Change (W/(m K)) |
| --- | --- | --- |
| Mesh | 2.346 − 2.234 | 0.112 |
| Range of the constants | 2.266 − 2.346 | −0.080 |

Diffusivity κ/C and effusivity √(κC) of S10, from the mean conductivity and the harmonic heat capacity
| T (K) | κ (W/(m K)) | C (MJ/(m³ K)) | Diffusivity (mm²/s) | Effusivity (W √s/(m² K)) |
| --- | --- | --- | --- | --- |
| 100 | 3.49 | 0.952 | 3.66 | 1820 |
| 300 | 2.23 | 2.18 | 1.03 | 2210 |
| 600 | 1.70 | 2.66 | 0.641 | 2130 |

The modes of S10 at 300 K, with medians weighted by the heat carried as particles
| Median frequency (THz) | Speed (km/s) | Lifetime (ps) | Mean free path (nm) |
| --- | --- | --- | --- |
| 5.1 | 2.89 | 2.4 | 6.7 |

Anharmonicity of S10
| T (K) | Width ÷ frequency, capped at 100%, mean by heat capacity | Heat capacity in overdamped modes | Anharmonic share of the rms force |
| --- | --- | --- | --- |
| 100 | 1.2% | 0.0% | 18% |
| 300 | 2.6% | 0.0% | 20% |
| 600 | 4.9% | 0.0% | 32% |

Limits and warnings
The bar is the mean's alone, and covers the mesh and the range of the third-order constants, but those constants weren't tested against DFT for S10. It doesn't cover the harmonic supercell's size, four-phonon scattering, the shift of frequencies with temperature or defects, which may matter more. The values along a, b and c understate the anisotropy: on the same mesh the principal values of S10 at 300 K are 0.371, 1.79 and 4.54 W/(m K).
With the force constants interpolated between the supercell's own wave vectors, S10 has imaginary modes down to 0.53i THz, which are left out of any sum that meets them. At q = (−1/12, 1/6, 1/12) in the conventional cell's reciprocal axes, interpolation gives 0.52i THz, and a supercell that holds that wave vector gives 0.36 THz. So that mode is an artefact of the interpolation. False softness tends to overstate the atoms' thermal motion, and makes other values that hang on the lowest modes less sure.
For Tl in S10 45% of the rms force isn't harmonic at 300 K, so that element's motion is rough from there.
No separate long-range electric term is added to the phonons, so the splitting of longitudinal from transverse optical modes is missing at Γ and rough near it.
The values are for a perfect crystal, and assume that the phase survives at each temperature.

Wall time and hardware
The test of anharmonicity, the third-order constants and phono3py's three runs, in the learned potential, for S10 (45 atoms in the cell): 1,069 s on one H100 and 20 CPU cores, both shared with up to five other calculations.


The mesh misses the longest sound waves, which its part of the bar doesn't cover. In other structures that left the conductivity
  too low as a rule, most of all when cold.



Further known sources of error: the mesh of k-points or wave vectors.